# A search for the whole electrode reaction for F1-1: LiInAgAuI6

Its self-consistent runs, the preliminary ones and those for corrections included. Energies and band edges depend on the cutoff and k-points, and different programs and functionals share no zero
| Program | Functional | Cutoff (eV) | Cell | Å³/atom | k-points | Energy (eV) | Pressure (GPa) | Largest force (eV/Å) |
| --- | --- | --- | --- | --- | --- | --- | --- | --- |
| VASP | r2scan+rvv10 (spin) | 500 | Li1I1 | 26.575 | 10 | −31.13830 |  | 0.0000 |
| VASP | r2scan+rvv10 | 600 | Li1I1 | 26.802 | 8 | −31.13117 | −0.007 | 0.0000 |
| VASP | r2scan+rvv10 | 600 | Li1I1 | 26.802 | 20 | −31.14551 | −0.154 | 0.0000 |
| VASP | r2scan+rvv10 (spin) | 500 | I8Au2Ag2 | 36.073 | 9 | −332.59766 |  | 0.1681 |
| VASP | r2scan+rvv10 | 600 | I8Au2Ag2 | 34.163 | 9 | −332.81139 | −0.005 | 0.0077 |
| VASP | r2scan+rvv10 | 600 | I8Au2Ag2 | 34.163 | 29 | −332.81292 | −0.006 | 0.0086 |
| VASP | r2scan+rvv10 | 600 | I8Au2Ag2 | 34.163 | 20 | −332.81371 | −0.009 | 0.0091 |
| VASP | r2scan+rvv10 (spin) | 500 | In1Ag1I4 | 42.815 | 5 | −141.28781 |  | 0.0257 |
| VASP | r2scan+rvv10 | 600 | In1Ag1I4 | 40.975 | 5 | −141.33024 | −0.001 | 0.0044 |
| VASP | r2scan+rvv10 | 600 | In1Ag1I4 | 40.975 | 14 | −141.37982 | −0.116 | 0.0291 |
| VASP | r2scan+rvv10 (spin) | 500 | Li4In4I16 | 40.375 | 4 | −515.31622 |  | 0.0679 |
| VASP | r2scan+rvv10 | 600 | Li4In4I16 | 38.089 | 3 | −515.47320 | 0.016 | 0.0076 |
| VASP | r2scan+rvv10 | 600 | Li4In4I16 | 38.089 | 11 | −515.50469 | −0.021 | 0.0137 |
| VASP | r2scan+rvv10 (spin) | 500 | Li16Ag10 | 16.644 | 4 | −255.78472 |  | 0.0268 |
| VASP | r2scan+rvv10 | 600 | Li16Ag10 | 16.288 | 4 | −256.07207 | 0.005 | 0.0150 |
| VASP | r2scan+rvv10 (spin) | 500 | Li16Ag10 | 16.288 | 8 | −255.66946 |  | 0.0608 |
| VASP | r2scan+rvv10 | 500 | Li16Ag10 | 16.288 | 8 | −255.66945 |  | 0.0631 |
| VASP | r2scan+rvv10 | 600 | Li16Ag10 | 16.288 | 10 | −255.95654 | 0.003 | 0.0563 |
| VASP | r2scan+rvv10 (spin) | 500 | Li3Au1 | 15.498 | 8 | −63.04954 |  | 0.0000 |
| VASP | r2scan+rvv10 | 600 | Li3Au1 | 15.122 | 10 | −63.08870 | 0.014 | 0.0000 |
| VASP | r2scan+rvv10 | 600 | Li3Au1 | 15.122 | 72 | −63.06380 | −0.080 | 0.0000 |
| VASP | r2scan+rvv10 (spin) | 500 | Li26In6 | 18.285 | 3 | −246.64157 |  | 0.0926 |
| VASP | r2scan+rvv10 | 600 | Li26In6 | 18.186 | 3 | −246.94818 | 0.023 | 0.0075 |
| VASP | r2scan+rvv10 | 600 | Li26In6 | 18.186 | 10 | −246.63064 | −0.139 | 0.0347 |
| VASP | r2scan+rvv10 (spin) | 500 | Li4In2 | 18.707 | 16 | −62.73301 |  | 0.0625 |
| VASP | r2scan+rvv10 | 600 | Li4In2 | 18.393 | 24 | −62.84043 | −0.024 | 0.0091 |
| VASP | r2scan+rvv10 | 600 | Li4In2 | 18.393 | 80 | −62.80805 | −0.064 | 0.0248 |
| VASP | r2scan+rvv10 (spin) | 500 | Li2Ag1Au1 | 15.154 | 8 | −77.73357 |  | 0.0000 |
| VASP | r2scan+rvv10 | 600 | Li2Ag1Au1 | 14.750 | 10 | −77.70349 | 0.022 | 0.0000 |
| VASP | r2scan+rvv10 (spin) | 500 | Li2Ag1Au1 | 14.750 | 22 | −77.71286 |  | 0.0000 |
| VASP | r2scan+rvv10 | 500 | Li2Ag1Au1 | 14.750 | 22 | −77.71409 |  | 0.0000 |
| VASP | r2scan+rvv10 | 600 | Li2Ag1Au1 | 14.750 | 72 | −77.70596 | 0.132 | 0.0000 |
| VASP | r2scan+rvv10 (spin) | 500 | Li6Au2Ag2 | 15.642 | 12 | −163.82137 |  | 0.0758 |
| VASP | r2scan+rvv10 | 600 | Li6Au2Ag2 | 15.376 | 18 | −163.88804 | −0.022 | 0.0132 |
| VASP | r2scan+rvv10 (spin) | 500 | Li6Au2Ag2 | 15.376 | 50 | −163.78426 |  | 0.0552 |
| VASP | r2scan+rvv10 | 500 | Li6Au2Ag2 | 15.376 | 50 | −163.78426 |  | 0.0631 |
| VASP | r2scan+rvv10 | 600 | Li6Au2Ag2 | 15.376 | 94 | −163.86981 | 0.074 | 0.0458 |
| VASP | r2scan+rvv10 (spin) | 500 | Ag1Au1In2Li4 | 17.334 | 9 | −131.72566 |  | 0.0334 |
| VASP | r2scan+rvv10 | 600 | Ag1Au1In2Li4 | 16.980 | 15 | −132.12073 | −0.007 | 0.0023 |
| VASP | r2scan+rvv10 | 600 | Ag1Au1In2Li4 | 16.980 | 48 | −132.08864 | 0.075 | 0.0076 |
| VASP | r2scan+rvv10 (spin) | 500 | Au4Li8 | 15.184 | 12 | −235.22812 |  | 0.0516 |
| VASP | r2scan+rvv10 | 600 | Au4Li8 | 14.967 | 16 | −235.32771 | 0.003 | 0.0212 |
| VASP | r2scan+rvv10 (spin) | 500 | Au4Li8 | 14.967 | 36 | −235.15783 |  | 0.0260 |
| VASP | r2scan+rvv10 | 500 | Au4Li8 | 14.967 | 36 | −235.15782 |  | 0.0258 |
| VASP | r2scan+rvv10 | 600 | Au4Li8 | 14.967 | 54 | −235.21170 | −0.127 | 0.0268 |
| VASP | r2scan+rvv10 (spin) | 500 | Li2In1Ag1 | 17.527 | 8 | −50.30446 |  | 0.0000 |
| VASP | r2scan+rvv10 | 600 | Li2In1Ag1 | 17.348 | 10 | −50.28167 | −0.010 | 0.0000 |
| VASP | r2scan+rvv10 | 600 | Li2In1Ag1 | 17.348 | 72 | −50.32106 | −0.394 | 0.0000 |
